# HSE06 under pressure for F2-1: KY6AgAuBr21

Its self-consistent runs, the preliminary ones and those for corrections included. Energies and band edges depend on the cutoff and k-points, and different programs and functionals share no zero. A gap that is reported also takes in k-points off these meshes
| Program | Functional | Cutoff (eV) | Cell | Å³/atom | k-points | Energy (eV) | Band edges on its mesh (eV) | Pressure (GPa) | Largest force (eV/Å) |
| --- | --- | --- | --- | --- | --- | --- | --- | --- | --- |
| Our DFT code | r2scan+rvv10 | 500 | K2Ag2Y12Au2Br42 | 33.520 | 13 | −208261.54365 | 3.0209 6.1387 | −0.048 | 0.0020 |
| Our DFT code | r2scan+rvv10 | 500 | K2Ag2Y12Au2Br42 | 33.857 | 13 | −208261.52553 | 2.9075 6.0515 | −0.157 | 0.0018 |
| Our DFT code | r2scan+rvv10 | 500 | K2Ag2Y12Au2Br42 | 33.857 | 13 | −208261.52718 | 2.9266 6.0489 | −0.167 | 0.0010 |
| Our DFT code | r2scan+rvv10 | 500 | K2Ag2Y12Au2Br42 | 33.857 | 13 | −208261.52403 | 2.9127 6.0474 | −0.181 | 0.0008 |
| Our DFT code | r2scan+rvv10 | 500 | K2Ag2Y12Au2Br42 | 33.520 | 13 | −208261.53372 | 3.0294 6.1441 | −0.077 | 0.0010 |
| Our DFT code | r2scan+rvv10 | 500 | K2Ag2Y12Au2Br42 | 33.520 | 13 | −208261.53780 | 3.0292 6.1347 | −0.042 | 0.0009 |
| Our DFT code | r2scan+rvv10 | 500 | K2Ag2Y12Au2Br42 | 33.520 | 13 | −208261.53780 | 3.0239 6.1474 | −0.071 | 0.0007 |
| Our DFT code | r2scan+rvv10 | 500 | K2Ag2Y12Au2Br42 | 32.856 | 13 | −208261.52623 | 3.2378 6.3224 | 0.203 | 0.0012 |
| Our DFT code | r2scan+rvv10 | 500 | K2Ag2Y12Au2Br42 | 34.197 | 13 | −208261.50291 | 2.8075 5.9558 | −0.258 | 0.0006 |
| Our DFT code | r2scan+rvv10 | 500 | K2Ag2Y12Au2Br42 | 32.856 | 13 | −208261.52613 | 3.2377 6.3222 | 0.204 | 0.0013 |
| Our DFT code | r2scan+rvv10 | 500 | K2Ag2Y12Au2Br42 | 34.197 | 13 | −208261.50305 | 2.8077 5.9559 | −0.259 | 0.0006 |
| Our DFT code | hse06 | 500 | K2Ag2Y12Au2Br42 | 33.520 | 3 | −207861.70877 | 2.4576 6.5119 |  |  |
| Our DFT code | r2scan+rvv10 | 500 | K2Ag2Y12Au2Br42 | 32.856 | 6 | −208261.52590 | 3.2377 6.3370 |  |  |
| Our DFT code | r2scan+rvv10 | 500 | K2Ag2Y12Au2Br42 | 33.520 | 6 | −208261.54361 | 3.0209 6.1482 |  |  |
| Our DFT code | r2scan+rvv10 | 500 | K2Ag2Y12Au2Br42 | 34.197 | 6 | −208261.50279 | 2.8077 5.9574 |  |  |
| Our DFT code | hse06 | 500 | K2Ag2Y12Au2Br42 | 32.856 | 3 | −207861.38676 | 2.6744 6.6898 |  |  |
| Our DFT code | hse06 | 500 | K2Ag2Y12Au2Br42 | 33.520 | 3 | −207861.70490 | 2.4589 6.5026 |  |  |
| Our DFT code | hse06 | 500 | K2Ag2Y12Au2Br42 | 34.197 | 3 | −207861.96471 | 2.2496 6.3163 |  |  |
